# Phonons of TbH2 in DFT: Tb2H5Cl

Calculated with VASP (r²SCAN+rVV10) and phonopy.

## The displacements

| Run | Atom | Displacement (Å) | Energy above the undisplaced cell (meV) | Restoring force over displacement (eV/Å²) | Electronic steps |
| --- | --- | --- | --- | --- | --- |
| 1 | H 1 | 0.0000 0.0141 0.0141 | 0.76 | 3.942 | 10 |
| 2 | Tb 55 | 0.0000 0.0141 0.0141 | 1.80 | 9.098 | 9 |
| 3 | H 1 | 0.0000 −0.0141 −0.0141 | 0.77 | 3.944 | 9 |
| 4 | Tb 55 | 0.0000 −0.0141 −0.0141 | 1.76 | 9.040 | 10 |

## The run that the report quotes

```
DAV:   3    -0.108722831049E+04    0.12749E-01   -0.67563E-02  3892   0.450E-01    0.219E-01
DAV:   4    -0.108722851260E+04   -0.20211E-03   -0.15551E-03  4352   0.833E-02    0.150E-01
DAV:   5    -0.108722805571E+04    0.45689E-03   -0.71959E-04  4008   0.454E-02    0.758E-02
DAV:   6    -0.108722808673E+04   -0.31024E-04   -0.28097E-05  4040   0.120E-02    0.580E-02
DAV:   7    -0.108722807843E+04    0.83057E-05   -0.68113E-06  3048   0.643E-03    0.331E-02
DAV:   8    -0.108722811412E+04   -0.35693E-04   -0.45643E-06  2376   0.469E-03    0.498E-03
DAV:   9    -0.108722811631E+04   -0.21888E-05   -0.64957E-07  2200   0.211E-03
   1 F= -.10872281E+04 E0= -.10871702E+04  d E =-.115893E+00
```

```
  FREE ENERGIE OF THE ION-ELECTRON SYSTEM (eV)
  ---------------------------------------------------
  free  energy   TOTEN  =     -1087.22811631 eV

  energy  without entropy=    -1087.11222290  energy(sigma->0) =    -1087.17016960
 POSITION                                       TOTAL-FORCE (eV/Angst)
 -----------------------------------------------------------------------------------
      3.90771      3.90771      3.90771         0.012433      0.016346      0.016346
      3.90771      6.51284      6.51284         0.000029     -0.000624     -0.000624
      3.90771      9.11798      9.11798        -0.011290      0.014767      0.014767
      6.51284      3.90771      6.51284        -0.000390      0.000475      0.000335
      6.51284      6.51284      9.11798         0.000682     -0.000519      0.000745
      6.51284      9.11798     11.72312        -0.000008     -0.000587     -0.000030
      9.11798      3.90771      9.11798        -0.000167      0.003585      0.003853
      9.11798      6.51284     11.72312        -0.001688      0.000980      0.001092
      9.11798      9.11798     14.32825         0.001379      0.001352      0.001206
      6.51284      6.51284      3.90771        -0.000390      0.000335      0.000475
      6.51284      9.11798      6.51284         0.000682      0.000745     -0.000519
      6.51284     11.72312      9.11798        -0.000008     -0.000030     -0.000587
      9.11798      6.51284      6.51284         0.000286      0.000444      0.000444
      9.11798      9.11798      9.11798         0.000063     -0.000569     -0.000569
      9.11798     11.72312     11.72312         0.000798     -0.000298     -0.000298
     11.72312      6.51284      9.11798         0.000802      0.002026     -0.001393
     11.72312      9.11798     11.72312         0.000283      0.000226     -0.000359
     11.72312     11.72312     14.32825        -0.000801     -0.000824      0.001436
      9.11798      9.11798      3.90771        -0.000167      0.003853      0.003585
      9.11798     11.72312      6.51284        -0.001688      0.001092      0.000980
      9.11798     14.32825      9.11798         0.001379      0.001206      0.001352
     11.72312      9.11798      6.51284         0.000802     -0.001393      0.002026
     11.72312     11.72312      9.11798         0.000283     -0.000359      0.000226
     11.72312     14.32825     11.72312        -0.000801      0.001436     -0.000824
     14.32825      9.11798      9.11798        -0.000787      0.000559      0.000559
     14.32825     11.72312     11.72312         0.000492      0.000286      0.000286
     14.32825     14.32825     14.32825        -0.000286     -0.000266     -0.000266
      1.30257      1.30257      1.30257         0.011290      0.014767      0.014767
      1.30257      3.90771      3.90771        -0.012433      0.016346      0.016346
      1.30257      6.51284      6.51284        -0.000029     -0.000624     -0.000624
      3.90771      1.30257      3.90771         0.000167      0.003853      0.003585
      3.90771      3.90771      6.51284         0.001688      0.001092      0.000980
      3.90771      6.51284      9.11798        -0.001379      0.001206      0.001352
      6.51284      1.30257      6.51284        -0.000682      0.000745     -0.000519
      6.51284      3.90771      9.11798         0.000008     -0.000030     -0.000587
      6.51284      6.51284     11.72312         0.000390      0.000335      0.000475
      3.90771      3.90771      1.30257         0.000167      0.003585      0.003853
      3.90771      6.51284      3.90771         0.001688      0.000980      0.001092
      3.90771      9.11798      6.51284        -0.001379      0.001352      0.001206
      6.51284      3.90771      3.90771        -0.000492      0.000286      0.000286
      6.51284      6.51284      6.51284         0.000286     -0.000266     -0.000266
      6.51284      9.11798      9.11798         0.000787      0.000559      0.000559
      9.11798      3.90771      6.51284         0.000801     -0.000824      0.001436
      9.11798      6.51284      9.11798        -0.000802      0.002026     -0.001393
      9.11798      9.11798     11.72312        -0.000283      0.000226     -0.000359
      6.51284      6.51284      1.30257        -0.000682     -0.000519      0.000745
      6.51284      9.11798      3.90771         0.000008     -0.000587     -0.000030
      6.51284     11.72312      6.51284         0.000390      0.000475      0.000335
      9.11798      6.51284      3.90771         0.000801      0.001436     -0.000824
      9.11798      9.11798      6.51284        -0.000802     -0.001393      0.002026
      9.11798     11.72312      9.11798        -0.000283     -0.000359      0.000226
     11.72312      6.51284      6.51284        -0.000286      0.000444      0.000444
     11.72312      9.11798      9.11798        -0.000063     -0.000569     -0.000569
     11.72312     11.72312     11.72312        -0.000798     -0.000298     -0.000298
      2.60514      2.61928      2.61928        -0.000000     -0.128660     -0.128660
      2.60514      5.21027      5.21027        -0.000000      0.013806      0.013806
      2.60514      7.81541      7.81541        -0.000000      0.012477      0.012477
      5.21027      2.60514      5.21027         0.005710     -0.002414      0.007046
      5.21027      5.21027      7.81541        -0.000853      0.000257     -0.000576
      5.21027      7.81541     10.42055        -0.006081      0.007411     -0.003751
      7.81541      2.60514      7.81541         0.006081     -0.003751      0.007411
      7.81541      5.21027     10.42055        -0.005710      0.007046     -0.002414
      7.81541      7.81541     13.02569         0.000853     -0.000576      0.000257
      5.21027      5.21027      2.60514         0.005710      0.007046     -0.002414
      5.21027      7.81541      5.21027        -0.000853     -0.000576      0.000257
      5.21027     10.42055      7.81541        -0.006081     -0.003751      0.007411
      7.81541      5.21027      5.21027        -0.001815      0.000371      0.000371
      7.81541      7.81541      7.81541        -0.000332      0.000784      0.000784
      7.81541     10.42055     10.42055        -0.000412      0.002350      0.002350
     10.42055      5.21027      7.81541         0.000000      0.000513      0.002163
     10.42055      7.81541     10.42055         0.000000     -0.008766      0.003620
     10.42055     10.42055     13.02569        -0.000000      0.001073     -0.007667
      7.81541      7.81541      2.60514         0.006081      0.007411     -0.003751
      7.81541     10.42055      5.21027        -0.005710     -0.002414      0.007046
      7.81541     13.02569      7.81541         0.000853      0.000257     -0.000576
     10.42055      7.81541      5.21027         0.000000      0.002163      0.000513
     10.42055     10.42055      7.81541        -0.000000      0.003620     -0.008766
     10.42055     13.02569     10.42055        -0.000000     -0.007667      0.001073
     13.02569      7.81541      7.81541         0.000332      0.000784      0.000784
     13.02569     10.42055     10.42055         0.000412      0.002350      0.002350
     13.02569     13.02569     13.02569         0.001815      0.000371      0.000371
 -----------------------------------------------------------------------------------
    total drift:                                0.000165      0.001537      0.001537
```

## Frequencies at the wave vectors that the supercell holds, in THz

(−0.333, 0.000, 0.000): 2.35 2.35 3.73 28.59 28.59 31.31 32.14 33.30 33.30

(0.000, 0.333, −0.333): 2.92 3.55 4.32 28.83 29.71 30.29 31.30 31.70 35.11

(−0.333, −0.333, 0.000): 3.20 3.20 4.00 29.08 29.08 29.86 32.66 33.21 33.21
